# Local structure and the atoms' vibrations: V2Fe5Te2S8, polymorph S693

The nominal charges in V2Fe5Te2S8 are V +5, Fe +2, Te -2 and S -2.

Local structure and the atoms' vibrations of polymorph S693: near contacts, from the learned potential's harmonic phonons
| Pair | Contacts in the primitive cell | Mean length (Å) | Static variance (Å²) | Thermal σ² at 20 K (Å²) | At 300 K | Range of lengths (Å) | Range of σ² at 300 K |
| --- | --- | --- | --- | --- | --- | --- | --- |
| V–S | 24 | 2.453 | 0.0052 | 0.0034 | 0.0075 | 2.370 to 2.564 | 0.0055 to 0.0101 |
| Fe–S | 60 | 2.489 | 0.0001 | 0.0039 | 0.0097 | 2.469 to 2.505 | 0.0088 to 0.0109 |
| Te–S from 3.27 Å | 4 | 3.284 | 0.0002 | 0.0045 | 0.0209 | 3.271 to 3.297 | 0.0206 to 0.0211 |
| Te–S from 3.66 Å | 8 | 3.675 | 0.0002 | 0.0054 | 0.0329 | 3.661 to 3.690 | 0.0327 to 0.0331 |
| V–Fe | 4 | 2.969 | 0.0000 | 0.0044 | 0.0150 | 2.963 to 2.974 | 0.0148 to 0.0151 |
| Fe–Fe from 2.90 Å | 6 | 2.905 | 0.0000 | 0.0042 | 0.0141 | 2.899 to 2.913 | 0.0131 to 0.0148 |
| Fe–Fe from 3.48 Å | 36 | 3.508 | 0.0010 | 0.0050 | 0.0199 | 3.475 to 3.576 | 0.0173 to 0.0208 |
| Te–Te from 2.73 Å | 2 | 2.728 | 0.0000 | 0.0015 | 0.0042 | 2.726 to 2.730 | 0.0041 to 0.0043 |
| Te–Te from 2.98 Å | 4 | 3.048 | 0.0040 | 0.0030 | 0.0167 | 2.985 to 3.111 | 0.0158 to 0.0175 |
| Te–Te from 3.48 Å | 4 | 3.475 | 0.0000 | 0.0067 | 0.0645 | 3.475 to 3.475 | 0.0626 to 0.0664 |

The atoms' vibrations in S693, where β is the reduced partition function ratio for a nominal isotope one unit heavier than the element's mean mass
| Element | Kinetic energy at 300 K (meV) | Mean force constant (N/m) | 1000 ln β per mass unit at 300 K | At 600 K |
| --- | --- | --- | --- | --- |
| S | 43.51 | 124 | 5.54 | 1.42 |
| V | 41.43 | 110 | 1.97 | 0.50 |
| Fe | 40.31 | 69 | 1.04 | 0.26 |
| Te | 39.48 | 72 | 0.21 | 0.05 |

Limits and warnings
The motion is harmonic, so the peaks are symmetric. These values have no error bar of their own.
For these phonons DFT's structure of S693 was relaxed afresh in the learned potential, which changed it by −1.0% in volume and up to 1.01 Å in an atom's place. The phonons are those of the result, which can differ from the search's structure too.
With the force constants interpolated between the supercell's own wave vectors, S693 has imaginary modes down to 1.57i THz, which are left out of any sum that meets them. At q = (−1/4, 1/4, 0) in the conventional cell's reciprocal axes, interpolation gives 1.44i THz, and a supercell that holds that wave vector gives 1.86i THz. So the structure may distort when cold, and values that hang on the lowest modes are unsure.
The potential has no spins, so magnetic order, its heat capacity and its coupling to the lattice are left out.
In S693 44% of the rms force at 600 K isn't harmonic, so its values at that temperature and above are rough.
No separate long-range electric term is added to the phonons, so the splitting of longitudinal from transverse optical modes is missing at Γ and rough near it.
A shell ends at the widest gap in its distances that begins within 1.35 times the shortest. For loose contacts a small change of structure can move that end far, so their counts and means can't be compared between polymorphs. The Te–S contacts stop at 3.690 Å, and the next is at 4.772 Å.

Wall time and hardware
The phonons, the pair distributions and the neutron spectra together, in the learned potential, for S693 (34 atoms in the cell): 44 s on one H100 and 20 CPU cores, both shared with up to five other calculations.


Relaxed in the learned potential, S693 has the same structure as S604 and S651, with no atom over 0.01 Å from its counterpart. So
  these values are that one structure's, and can't tell those polymorphs apart.